# A shear to the peak of the stress for S32: TlAgAs3AuO9

Its self-consistent runs, the preliminary ones and those for corrections included. Energies and band edges depend on the cutoff and k-points, and different programs and functionals share no zero. A gap that is reported also takes in k-points off these meshes
| Program | Functional | Cutoff (eV) | Cell | Å³/atom | k-points | Energy (eV) | Band edges on its mesh (eV) | Pressure (GPa) | Largest force (eV/Å) |
| --- | --- | --- | --- | --- | --- | --- | --- | --- | --- |
| Our DFT code | r2scan+rvv10 | 500 | Tl2Ag2Au2As6O18 | 12.899 | 12 | −103830.01640 | 9.5404 11.2001 | 0.000 | 0.0096 |
| Our DFT code | r2scan+rvv10 | 500 | Tl2Ag2Au2As6O18 | 12.899 | 37 | −103830.01717 | 9.5340 11.2001 | 0.000 | 0.0090 |
| Our DFT code | r2scan+rvv10 | 500 | Tl2Ag2Au2As6O18 | 12.899 | 26 | −103830.01294 | 9.5396 11.1994 | −0.004 | 0.0007 |
| Our DFT code | r2scan+rvv10 | 500 | Tl2Ag2Au2As6O18 | 13.028 | 26 | −103829.98767 | 9.3861 11.0155 | −1.086 | 0.0012 |
| Our DFT code | r2scan+rvv10 | 500 | Tl2Ag2Au2As6O18 | 13.028 | 26 | −103829.98745 | 9.3741 11.0206 | −1.085 | 0.0010 |
| Our DFT code | r2scan+rvv10 | 500 | Tl2Ag2Au2As6O18 | 13.028 | 26 | −103829.98078 | 9.2939 10.9504 | −1.048 | 0.0018 |
| Our DFT code | r2scan+rvv10 | 500 | Tl2Ag2Au2As6O18 | 12.899 | 26 | −103830.00657 | 9.5394 11.1993 | −0.006 | 0.0009 |
| Our DFT code | r2scan+rvv10 | 500 | Tl2Ag2Au2As6O18 | 12.899 | 26 | −103830.01134 | 9.5405 11.1918 | 0.012 | 0.0026 |
| Our DFT code | r2scan+rvv10 | 500 | Tl2Ag2Au2As6O18 | 12.898 | 26 | −103830.01300 | 9.5412 11.2004 | 0.002 | 0.0021 |
| Our DFT code | r2scan+rvv10 | 500 | Tl2Ag2Au2As6O18 | 12.897 | 26 | −103829.95080 | 9.5370 11.1952 | 0.047 | 0.0017 |
| Our DFT code | r2scan+rvv10 | 500 | Tl2Ag2Au2As6O18 | 12.902 | 26 | −103829.95097 | 9.5253 11.1843 | −0.000 | 0.0012 |
| Our DFT code | r2scan+rvv10 | 500 | Tl2Ag2Au2As6O18 | 12.908 | 26 | −103829.75868 | 9.4877 11.1476 | 0.052 | 0.0009 |
| Our DFT code | r2scan+rvv10 | 500 | Tl2Ag2Au2As6O18 | 12.914 | 26 | −103829.75878 | 9.4770 11.1356 | 0.001 | 0.0015 |
| Our DFT code | r2scan+rvv10 | 500 | Tl2Ag2Au2As6O18 | 12.926 | 26 | −103829.45746 | 9.4564 11.0761 | 0.039 | 0.0019 |
| Our DFT code | r2scan+rvv10 | 500 | Tl2Ag2Au2As6O18 | 12.931 | 26 | −103829.45782 | 9.4505 11.0682 | 0.002 | 0.0019 |
| Our DFT code | r2scan+rvv10 | 500 | Tl2Ag2Au2As6O18 | 12.948 | 26 | −103829.06682 | 9.4502 10.9955 | −0.000 | 0.0018 |
| Our DFT code | r2scan+rvv10 | 500 | Tl2Ag2Au2As6O18 | 12.948 | 26 | −103829.06734 | 9.4532 11.0013 | −0.001 | 0.0017 |
| Our DFT code | r2scan+rvv10 | 500 | Tl2Ag2Au2As6O18 | 12.964 | 26 | −103828.60437 | 9.4969 10.9312 | −0.018 | 0.0060 |
| Our DFT code | r2scan+rvv10 | 500 | Tl2Ag2Au2As6O18 | 12.961 | 26 | −103828.60544 | 9.5019 10.9423 | 0.002 | 0.0027 |
| Our DFT code | r2scan+rvv10 | 500 | Tl2Ag2Au2As6O18 | 12.974 | 26 | −103828.09420 | 9.5269 10.8695 | −0.050 | 0.0086 |
| Our DFT code | r2scan+rvv10 | 500 | Tl2Ag2Au2As6O18 | 12.965 | 26 | −103828.09733 | 9.5326 10.8839 | −0.010 | 0.0066 |
| Our DFT code | r2scan+rvv10 | 500 | Tl2Ag2Au2As6O18 | 12.963 | 26 | −103828.09732 | 9.5331 10.8853 | 0.000 | 0.0113 |
| Our DFT code | r2scan+rvv10 | 500 | Tl2Ag2Au2As6O18 | 12.964 | 26 | −103828.13283 | 9.6062 10.5802 | 1.089 | 0.0052 |
| Our DFT code | r2scan+rvv10 | 500 | Tl2Ag2Au2As6O18 | 12.964 | 50 | −103828.13289 | 9.5898 10.5212 | 1.089 | 0.0055 |
| Our DFT code | r2scan+rvv10 | 500 | Tl2Ag2Au2As6O18 | 13.045 | 50 | −103828.30288 | 9.5136 10.4503 | 0.719 | 0.0109 |
| Our DFT code | r2scan+rvv10 | 500 | Tl2Ag2Au2As6O18 | 13.168 | 50 | −103828.36932 | 9.3304 10.2550 | 0.199 | 0.0093 |
| Our DFT code | r2scan+rvv10 | 500 | Tl2Ag2Au2As6O18 | 13.205 | 50 | −103828.37375 | 9.2653 10.1819 | 0.028 | 0.0104 |
| Our DFT code | r2scan+rvv10 | 500 | Tl2Ag2Au2As6O18 | 13.213 | 50 | −103828.37410 | 9.2526 10.1670 | 0.004 | 0.0015 |
| Our DFT code | r2scan+rvv10 | 500 | Tl2Ag2Au2As6O18 | 13.214 | 50 | −103828.37409 | 9.2503 10.1645 | −0.011 | 0.0051 |
| Our DFT code | r2scan+rvv10 | 500 | Tl2Ag2Au2As6O18 | 13.214 | 50 | −103828.37409 | 9.2504 10.1644 | −0.009 | 0.0032 |
| Our DFT code | r2scan+rvv10 | 500 | Tl2Ag2Au2As6O18 | 13.212 | 50 | −103828.37410 | 9.2541 10.1686 | 0.015 | 0.0025 |
| Our DFT code | r2scan+rvv10 | 500 | Tl2Ag2Au2As6O18 | 13.213 | 50 | −103828.37410 | 9.2517 10.1660 | −0.001 | 0.0020 |
| Our DFT code | r2scan+rvv10 | 500 | Tl2Ag2Au2As6O18 | 12.962 | 26 | −103828.35484 | 9.5201 10.9203 | 0.022 | 0.0059 |
| Our DFT code | r2scan+rvv10 | 500 | Tl2Ag2Au2As6O18 | 12.963 | 26 | −103827.91375 | 9.4988 10.8069 | −0.094 | 0.0051 |
| Our DFT code | r2scan+rvv10 | 500 | Tl2Ag2Au2As6O18 | 12.942 | 26 | −103827.92512 | 9.4730 10.7916 | −0.086 | 0.0035 |
| Our DFT code | r2scan+rvv10 | 500 | Tl2Ag2Au2As6O18 | 12.928 | 26 | −103827.92601 | 9.4866 10.8076 | −0.009 | 0.0094 |
| Our DFT code | r2scan+rvv10 | 500 | Tl2Ag2Au2As6O18 | 12.926 | 26 | −103827.92638 | 9.4910 10.8102 | −0.005 | 0.0098 |
| Our DFT code | r2scan+rvv10 | 500 | Tl2Ag2Au2As6O18 | 12.963 | 26 | −103827.96834 | 9.5320 10.8581 | −0.034 | 0.0046 |
| Our DFT code | r2scan+rvv10 | 500 | Tl2Ag2Au2As6O18 | 12.958 | 26 | −103827.96773 | 9.5358 10.8621 | −0.010 | 0.0020 |
